# Piezoelectricity, polarisation and second harmonics: TiXeO3, polymorph S7

The nominal charges in TiXeO3 are Ti +4, Xe +2 and O -2.

## Strained cells

The point group 1 has no inversion centre, so a strain can polarise the crystal. The relaxed cell was strained in each of the six ways, in both senses, with the atoms held at their fractional places. Each cell gave its polarisation as a Berry phase, its stress and its forces, in r²SCAN+rVV10 in our DFT code, on a mesh of 4×3×2 k-points. Shears are engineering strains, and a positive stress is a tension. The phases are along the cell's three vectors, in cycles, and only their changes mean anything. For each cell our DFT code printed the axis, the mesh, and the electronic, ionic and total phases, and returned the stress in GPa, as xx, yy, zz, yz, xz and xy, and the forces in eV/Å:

```
strain xx +1%
b1 4×3×2 0.33752957 243.66186504 243.99939461
b2 4×3×2 0.92320671 205.07653279 205.99973950
b3 4×3×2 -0.21737589 224.21738242 224.00000653
stress 1.2856 0.2583 0.3703 0.0105 -0.0400 -0.0063
O1 -0.00069 -0.00117 0.00134
O2 -0.00064 -0.00014 -0.00116
O3 -0.00008 0.00075 -0.05378
O4 0.00012 -0.00048 0.05473
O5 0.01539 0.05591 0.02210
O6 0.00012 0.00079 0.00174
O7 -0.00089 -0.00171 -0.00045
O8 0.00003 -0.00045 -0.00135
O9 0.00008 0.00041 -0.05407
O10 0.00001 -0.00073 0.05377
O11 -0.00069 0.00162 0.00002
O12 0.00041 0.00049 0.00102
O13 -0.01739 -0.05586 -0.02365
O14 0.00003 -0.00115 -0.00165
O15 -0.00022 0.00018 -0.05408
O16 -0.00007 -0.00051 0.05415
O17 0.02636 -0.07787 -0.03340
O18 -0.00006 0.00080 0.00183
O19 -0.00033 0.00355 0.00125
O20 0.00000 -0.00038 -0.00123
O21 -0.00013 0.00037 -0.05472
O22 0.00023 -0.00112 0.05402
O23 0.43460 -0.04166 -0.33555
O24 0.00056 0.00040 0.00156
O25 -0.03016 0.07745 0.03503
O26 -0.00066 -0.00002 -0.00139
O27 -0.00019 0.00105 -0.05493
O28 0.00018 -0.00055 0.05494
O29 0.00007 -0.00242 -0.00092
O30 0.00029 0.00002 0.00093
O31 -0.43440 0.04139 0.33542
O32 -0.00068 -0.00061 -0.00189
O33 -0.00007 0.00128 -0.05397
O34 0.00034 -0.00130 0.05382
O35 0.00002 0.00077 -0.00108
O36 0.00077 0.00070 0.00179
Ti1 0.00150 -0.00256 0.21930
Ti2 -0.00089 0.00339 -0.22048
Ti3 0.00138 -0.00323 0.22022
Ti4 -0.00115 0.00309 -0.21963
Ti5 0.00150 -0.00387 0.21923
Ti6 -0.00124 0.00321 -0.21962
Ti7 0.00131 -0.00355 0.22029
Ti8 -0.00193 0.00361 -0.22030
Ti9 0.00129 -0.00338 0.22075
Ti10 -0.00149 0.00282 -0.21967
Ti11 0.00141 -0.00307 0.21982
Ti12 -0.00144 0.00364 -0.21964
Xe1 -0.00235 -0.00159 0.00108
Xe2 0.00038 -0.00042 -0.00308
Xe3 0.00071 -0.00105 0.00300
Xe4 0.00153 -0.00055 -0.00260
Xe5 0.00082 -0.00071 0.00261
Xe6 -0.00022 0.00122 -0.00179
Xe7 0.00023 0.00182 0.00168
Xe8 0.00132 0.00063 -0.00308
Xe9 0.00220 0.00092 0.00317
Xe10 0.00100 0.00059 -0.00314
Xe11 0.00049 0.00066 0.00283
Xe12 0.00137 -0.00144 -0.00113

strain xx -1%
b1 4×3×2 0.33767396 243.66186504 243.99953900
b2 4×3×2 0.92325177 205.07653279 205.99978456
b3 4×3×2 -0.21737789 224.21738242 224.00000453
stress -1.4039 -0.2806 -0.4015 -0.0084 0.0421 0.0066
O1 0.00017 0.00463 -0.00289
O2 0.00060 -0.00015 0.00163
O3 0.00020 -0.00120 0.07009
O4 0.00014 0.00004 -0.06921
O5 -0.01570 -0.05846 -0.02308
O6 -0.00021 0.00022 -0.00147
O7 0.00045 -0.00314 0.00219
O8 -0.00002 -0.00043 0.00162
O9 -0.00057 -0.00030 0.06966
O10 0.00027 0.00103 -0.06971
O11 0.00141 -0.00482 0.00140
O12 -0.00047 0.00062 -0.00130
O13 0.01795 0.05860 0.02486
O14 -0.00011 -0.00081 0.00228
O15 -0.00023 -0.00043 0.07040
O16 0.00015 -0.00002 -0.07001
O17 -0.02599 0.07857 0.03368
O18 0.00004 0.00057 -0.00240
O19 0.00054 0.00105 -0.00026
O20 0.00004 -0.00013 0.00142
O21 -0.00048 -0.00118 0.07071
O22 0.00019 0.00151 -0.07053
O23 -0.45253 0.04436 0.35642
O24 -0.00055 0.00061 -0.00202
O25 0.02975 -0.07832 -0.03579
O26 0.00070 -0.00052 0.00165
O27 0.00029 -0.00129 0.07018
O28 0.00011 0.00111 -0.07124
O29 -0.00004 -0.00180 0.00041
O30 -0.00021 0.00005 -0.00121
O31 0.45199 -0.04395 -0.35634
O32 0.00080 -0.00106 0.00241
O33 0.00000 -0.00133 0.06950
O34 0.00009 0.00145 -0.06992
O35 0.00009 0.00380 -0.00082
O36 -0.00076 0.00142 -0.00245
Ti1 -0.00125 0.00325 -0.23833
Ti2 0.00203 -0.00260 0.23668
Ti3 -0.00129 0.00268 -0.23735
Ti4 0.00144 -0.00266 0.23823
Ti5 -0.00121 0.00204 -0.23769
Ti6 0.00180 -0.00269 0.23754
Ti7 -0.00164 0.00229 -0.23748
Ti8 0.00111 -0.00241 0.23720
Ti9 -0.00170 0.00259 -0.23652
Ti10 0.00157 -0.00305 0.23789
Ti11 -0.00181 0.00281 -0.23787
Ti12 0.00139 -0.00216 0.23770
Xe1 0.00269 0.00157 -0.00119
Xe2 -0.00026 0.00062 0.00305
Xe3 -0.00068 0.00117 -0.00308
Xe4 -0.00158 0.00055 0.00260
Xe5 -0.00091 0.00089 -0.00251
Xe6 0.00010 -0.00154 0.00170
Xe7 -0.00040 -0.00187 -0.00171
Xe8 -0.00148 -0.00045 0.00305
Xe9 -0.00243 -0.00107 -0.00312
Xe10 -0.00105 -0.00086 0.00297
Xe11 -0.00068 -0.00098 -0.00291
Xe12 -0.00172 0.00156 0.00128

strain yy +1%
b1 4×3×2 0.33767499 243.66186504 243.99954003
b2 4×3×2 0.92330842 205.07653279 205.99984121
b3 4×3×2 -0.21737643 224.21738242 224.00000599
stress 0.2695 2.1863 0.5418 0.0142 -0.0014 -0.0087
O1 0.03872 -0.72141 0.26593
O2 -0.00369 0.00756 -0.29192
O3 0.00022 -0.00124 0.02658
O4 0.00030 -0.00054 -0.02586
O5 0.18586 0.63823 0.25072
O6 -0.00097 -0.00748 0.29221
O7 0.02264 0.71644 -0.26981
O8 0.00121 0.00713 -0.29209
O9 -0.00044 0.00015 0.02634
O10 0.00006 0.00098 -0.02627
O11 -0.03759 0.72138 -0.26679
O12 0.00229 -0.00722 0.29219
O13 -0.18567 -0.63808 -0.24965
O14 0.00255 0.00649 -0.29165
O15 -0.00054 0.00010 0.02736
O16 0.00030 -0.00065 -0.02728
O17 0.20953 -0.58467 -0.25159
O18 -0.00227 -0.00601 0.29162
O19 0.03232 -0.85682 -0.10252
O20 0.00094 0.00716 -0.29163
O21 -0.00045 -0.00093 0.02745
O22 0.00003 0.00217 -0.02748
O23 0.00278 -0.00038 -0.00199
O24 0.00317 -0.00838 0.29142
O25 -0.20892 0.58744 0.24994
O26 -0.00389 0.00780 -0.29170
O27 0.00026 -0.00169 0.02696
O28 0.00021 0.00086 -0.02771
O29 -0.03233 0.85453 0.10289
O30 0.00049 -0.00726 0.29154
O31 -0.00237 0.00030 0.00175
O32 -0.00492 0.00743 -0.29172
O33 0.00029 -0.00196 0.02673
O34 -0.00007 0.00215 -0.02691
O35 -0.02111 -0.71310 0.27083
O36 0.00490 -0.00681 0.29176
Ti1 0.00150 0.00695 -0.26892
Ti2 0.00046 -0.00546 0.26656
Ti3 0.00093 0.00537 -0.26744
Ti4 -0.00199 -0.00607 0.26888
Ti5 -0.00176 0.00507 -0.26730
Ti6 0.00223 -0.00579 0.26735
Ti7 -0.00359 0.00517 -0.26762
Ti8 0.00180 -0.00439 0.26751
Ti9 -0.00330 0.00423 -0.26715
Ti10 0.00435 -0.00534 0.26825
Ti11 -0.00034 0.00579 -0.26839
Ti12 0.00009 -0.00550 0.26824
Xe1 0.00202 -0.00085 -0.00376
Xe2 -0.00121 -0.00096 0.00193
Xe3 -0.00119 0.00057 -0.00203
Xe4 -0.00083 0.00041 -0.00068
Xe5 -0.00106 -0.00107 0.00058
Xe6 0.00160 -0.00092 0.00423
Xe7 0.00081 -0.00165 -0.00381
Xe8 -0.00105 -0.00536 0.00170
Xe9 -0.00101 -0.00379 -0.00250
Xe10 -0.00093 0.00585 0.00110
Xe11 -0.00093 0.00473 0.00028
Xe12 -0.00035 -0.00065 0.00332

strain yy -1%
b1 4×3×2 0.33752520 243.66186504 243.99939024
b2 4×3×2 0.92313825 205.07653279 205.99967104
b3 4×3×2 -0.21737648 224.21738242 224.00000594
stress -0.2689 -2.3481 -0.6032 -0.0111 0.0008 0.0094
O1 -0.04282 0.77524 -0.29184
O2 0.00395 -0.00915 0.31608
O3 -0.00037 0.00135 -0.03125
O4 0.00021 -0.00031 0.03237
O5 -0.20211 -0.68012 -0.27260
O6 0.00098 0.00981 -0.31559
O7 -0.02517 -0.77114 0.29620
O8 -0.00133 -0.00933 0.31603
O9 -0.00026 0.00039 -0.03174
O10 0.00046 -0.00122 0.03126
O11 0.04173 -0.77501 0.29277
O12 -0.00253 0.00964 -0.31619
O13 0.20200 0.68004 0.27160
O14 -0.00286 -0.00972 0.31587
O15 -0.00017 0.00005 -0.03211
O16 0.00002 -0.00027 0.03248
O17 -0.22619 0.61782 0.27130
O18 0.00246 0.00862 -0.31578
O19 -0.03556 0.93341 0.11445
O20 -0.00100 -0.00893 0.31546
O21 -0.00040 0.00061 -0.03255
O22 0.00065 -0.00244 0.03203
O23 -0.00355 0.00054 0.00243
O24 -0.00343 0.01080 -0.31549
O25 0.22513 -0.62113 -0.27000
O26 0.00426 -0.00973 0.31560
O27 -0.00043 0.00208 -0.03281
O28 0.00034 -0.00081 0.03254
O29 0.03579 -0.93035 -0.11435
O30 -0.00042 0.00861 -0.31549
O31 0.00282 -0.00030 -0.00223
O32 0.00546 -0.01047 0.31583
O33 -0.00061 0.00256 -0.03221
O34 0.00076 -0.00266 0.03183
O35 0.02318 0.76701 -0.29751
O36 -0.00530 0.01028 -0.31603
Ti1 -0.00105 -0.00760 0.28921
Ti2 0.00040 0.00754 -0.28959
Ti3 -0.00064 -0.00719 0.28956
Ti4 0.00217 0.00782 -0.28960
Ti5 0.00243 -0.00823 0.28802
Ti6 -0.00205 0.00764 -0.28863
Ti7 0.00372 -0.00776 0.28968
Ti8 -0.00304 0.00685 -0.28993
Ti9 0.00336 -0.00627 0.29070
Ti10 -0.00486 0.00641 -0.28929
Ti11 0.00022 -0.00736 0.28971
Ti12 -0.00046 0.00832 -0.28951
Xe1 -0.00199 0.00080 0.00401
Xe2 0.00135 0.00116 -0.00217
Xe3 0.00129 -0.00063 0.00216
Xe4 0.00095 -0.00053 0.00044
Xe5 0.00104 0.00116 -0.00023
Xe6 -0.00175 0.00087 -0.00472
Xe7 -0.00082 0.00207 0.00415
Xe8 0.00103 0.00625 -0.00201
Xe9 0.00104 0.00420 0.00282
Xe10 0.00098 -0.00668 -0.00153
Xe11 0.00077 -0.00540 -0.00012
Xe12 0.00029 0.00076 -0.00353

strain zz +1%
b1 4×3×2 0.33765633 243.66186504 243.99952137
b2 4×3×2 0.92320124 205.07653279 205.99973403
b3 4×3×2 -0.21737243 224.21738242 224.00000999
stress 0.3820 0.5483 0.8666 0.0089 -0.0237 -0.0042
O1 0.00434 -0.10342 0.03987
O2 -0.00383 -0.00129 -0.25188
O3 0.00016 -0.00047 0.08057
O4 0.00044 0.00001 -0.07960
O5 0.03114 0.10273 0.04152
O6 -0.00243 0.00148 0.25268
O7 0.00192 0.10556 -0.04314
O8 0.00273 -0.00099 -0.25236
O9 -0.00048 -0.00031 0.08011
O10 0.00006 0.00047 -0.08036
O11 -0.00456 0.10362 -0.03905
O12 0.00216 0.00150 0.25138
O13 -0.02909 -0.10213 -0.04239
O14 0.00440 -0.00171 -0.25322
O15 -0.00072 -0.00029 0.08036
O16 0.00042 -0.00017 -0.08006
O17 0.04190 -0.11343 -0.05153
O18 -0.00402 0.00098 0.25370
O19 0.00061 -0.00750 -0.00131
O20 0.00210 -0.00116 -0.25272
O21 -0.00051 -0.00052 0.08027
O22 0.00006 0.00083 -0.08039
O23 0.26421 -0.02511 -0.21092
O24 0.00350 0.00191 0.25336
O25 -0.03981 0.11141 0.05209
O26 -0.00443 -0.00100 -0.25301
O27 0.00022 -0.00072 0.07986
O28 0.00028 0.00046 -0.08067
O29 -0.00034 0.00883 0.00133
O30 -0.00030 0.00079 0.25254
O31 -0.26491 0.02540 0.21130
O32 -0.00560 -0.00195 -0.25331
O33 0.00030 -0.00053 0.07988
O34 -0.00005 0.00064 -0.08021
O35 -0.00269 -0.10786 0.04238
O36 0.00564 0.00183 0.25318
Ti1 -0.00011 -0.00116 -0.04461
Ti2 0.00097 0.00217 0.04290
Ti3 -0.00022 -0.00185 -0.04346
Ti4 -0.00012 0.00182 0.04467
Ti5 -0.00057 -0.00303 -0.04385
Ti6 0.00080 0.00243 0.04368
Ti7 -0.00088 -0.00339 -0.04349
Ti8 0.00013 0.00320 0.04404
Ti9 -0.00100 -0.00314 -0.04328
Ti10 0.00135 0.00255 0.04414
Ti11 -0.00040 -0.00222 -0.04504
Ti12 0.00040 0.00268 0.04462
Xe1 -0.00009 0.00093 0.00216
Xe2 0.00085 0.00133 -0.00331
Xe3 0.00045 0.00080 0.00352
Xe4 -0.00040 0.00067 -0.00488
Xe5 0.00046 0.00135 0.00508
Xe6 -0.00107 -0.00004 -0.00263
Xe7 -0.00104 0.00075 0.00201
Xe8 -0.00012 0.00330 -0.00521
Xe9 -0.00112 0.00123 0.00514
Xe10 -0.00034 -0.00488 -0.00416
Xe11 0.00004 -0.00428 0.00344
Xe12 -0.00063 0.00085 -0.00173

strain zz -1%
b1 4×3×2 0.33754160 243.66186504 243.99940664
b2 4×3×2 0.92325971 205.07653279 205.99979250
b3 4×3×2 -0.21738158 224.21738242 224.00000084
stress -0.3892 -0.5959 -0.9131 -0.0077 0.0238 0.0043
O1 -0.00480 0.10720 -0.04081
O2 0.00406 0.00144 0.25814
O3 -0.00038 0.00021 -0.09091
O4 0.00009 -0.00055 0.09176
O5 -0.03221 -0.10580 -0.04191
O6 0.00260 -0.00087 -0.25818
O7 -0.00223 -0.11067 0.04437
O8 -0.00296 0.00048 0.25844
O9 -0.00025 0.00054 -0.09116
O10 0.00052 -0.00035 0.09103
O11 0.00514 -0.10715 0.03984
O12 -0.00237 -0.00083 -0.25744
O13 0.02997 0.10527 0.04306
O14 -0.00487 0.00016 0.25965
O15 0.00000 0.00012 -0.09067
O16 -0.00009 -0.00044 0.09077
O17 -0.04265 0.11472 0.05126
O18 0.00436 0.00005 -0.26012
O19 -0.00042 0.01204 0.00246
O20 -0.00224 0.00105 0.25875
O21 -0.00036 -0.00014 -0.09085
O22 0.00068 -0.00069 0.09047
O23 -0.27341 0.02608 0.21414
O24 -0.00377 -0.00136 -0.25969
O25 0.03990 -0.11260 -0.05243
O26 0.00481 0.00082 0.25914
O27 -0.00047 0.00072 -0.09121
O28 0.00031 -0.00006 0.09100
O29 0.00040 -0.01306 -0.00196
O30 0.00044 -0.00111 -0.25868
O31 0.27393 -0.02623 -0.21465
O32 0.00617 0.00072 0.25964
O33 -0.00069 0.00073 -0.09096
O34 0.00083 -0.00075 0.09073
O35 0.00270 0.11291 -0.04372
O36 -0.00607 -0.00012 -0.25964
Ti1 0.00066 0.00185 0.03906
Ti2 -0.00016 -0.00141 -0.04006
Ti3 0.00060 0.00128 0.03971
Ti4 0.00014 -0.00140 -0.03955
Ti5 0.00117 0.00126 0.03873
Ti6 -0.00054 -0.00199 -0.03910
Ti7 0.00084 0.00226 0.03970
Ti8 -0.00125 -0.00207 -0.04063
Ti9 0.00088 0.00243 0.04100
Ti10 -0.00162 -0.00288 -0.03934
Ti11 0.00029 0.00201 0.04057
Ti12 -0.00077 -0.00124 -0.04008
Xe1 0.00027 -0.00118 -0.00249
Xe2 -0.00083 -0.00136 0.00355
Xe3 -0.00045 -0.00089 -0.00392
Xe4 0.00056 -0.00086 0.00534
Xe5 -0.00051 -0.00147 -0.00545
Xe6 0.00113 -0.00026 0.00279
Xe7 0.00105 -0.00078 -0.00221
Xe8 0.00006 -0.00340 0.00569
Xe9 0.00118 -0.00137 -0.00563
Xe10 0.00037 0.00526 0.00430
Xe11 -0.00022 0.00459 -0.00369
Xe12 0.00059 -0.00091 0.00201

strain yz +2%
b1 4×3×2 0.33739707 243.66186504 243.99926211
b2 4×3×2 0.92322282 205.07653279 205.99975561
b3 4×3×2 -0.21738792 224.21738242 223.99999450
stress 0.0105 -0.0531 -0.0244 0.8793 -0.0090 -0.0034
O1 -0.03053 0.57818 -0.20950
O2 0.00368 -0.34300 0.00756
O3 -0.00012 0.05205 -0.00906
O4 0.00022 -0.05257 0.00968
O5 0.14895 0.51141 0.20902
O6 -0.00303 0.34301 -0.00741
O7 -0.01712 -0.59001 0.21852
O8 0.00339 -0.34258 0.00778
O9 -0.00030 0.05233 -0.00933
O10 0.00022 -0.05203 0.00929
O11 0.03072 -0.57706 0.21059
O12 -0.00441 0.34301 -0.00774
O13 -0.14937 -0.51229 -0.20720
O14 -0.00044 -0.34182 0.00828
O15 -0.00032 0.05272 -0.00835
O16 0.00025 -0.05316 0.00843
O17 0.18256 -0.51218 -0.23190
O18 0.00131 0.34148 -0.00844
O19 0.00902 -0.21585 -0.02217
O20 -0.00388 -0.34104 0.00791
O21 -0.00050 0.05235 -0.00881
O22 0.00022 -0.05262 0.01025
O23 0.06445 -0.00388 -0.05127
O24 0.00295 0.34128 -0.00728
O25 -0.18472 0.51375 0.22732
O26 -0.00339 -0.34103 0.00774
O27 -0.00001 0.05266 -0.01066
O28 0.00021 -0.05255 0.00885
O29 -0.00946 0.21624 0.02511
O30 0.00457 0.33998 -0.00804
O31 -0.07145 0.00307 0.05216
O32 0.00036 -0.34210 0.00774
O33 -0.00007 0.05288 -0.01017
O34 0.00037 -0.05268 0.01000
O35 0.01602 0.58814 -0.22412
O36 -0.00109 0.34290 -0.00782
Ti1 0.00087 -0.21193 -0.00586
Ti2 0.00358 0.21220 0.00477
Ti3 -0.00225 -0.21177 -0.00511
Ti4 -0.00016 0.21332 0.00599
Ti5 -0.00267 -0.21294 -0.00866
Ti6 0.00337 0.21154 0.00873
Ti7 -0.00060 -0.21262 -0.00961
Ti8 -0.00336 0.21289 0.00831
Ti9 0.00210 -0.21229 -0.00866
Ti10 0.00023 0.21236 0.01010
Ti11 0.00252 -0.21352 -0.00805
Ti12 -0.00337 0.21288 0.00777
Xe1 -0.00085 -0.00740 0.00219
Xe2 0.00004 0.00560 0.00194
Xe3 0.00108 -0.00620 0.00265
Xe4 0.00038 0.00015 0.00146
Xe5 0.00034 0.00009 0.00251
Xe6 0.00128 0.00779 -0.00050
Xe7 0.00388 -0.00632 0.00123
Xe8 0.00042 0.00416 0.00493
Xe9 0.00068 -0.00610 0.00231
Xe10 0.00146 0.00495 -0.00944
Xe11 -0.00037 -0.00171 -0.00754
Xe12 0.00227 0.00583 0.00155

strain yz -2%
b1 4×3×2 0.33777000 243.66186504 243.99963504
b2 4×3×2 0.92323552 205.07653279 205.99976831
b3 4×3×2 -0.21736716 224.21738242 224.00001526
stress -0.0273 -0.1036 -0.0577 -0.8783 0.0083 0.0035
O1 0.02777 -0.54636 0.20759
O2 -0.00344 0.34342 0.01927
O3 0.00001 -0.05221 -0.00770
O4 0.00029 0.05198 0.00892
O5 -0.15875 -0.54033 -0.21111
O6 0.00292 -0.34281 -0.01876
O7 0.01499 0.55556 -0.21562
O8 -0.00344 0.34254 0.01886
O9 -0.00042 -0.05205 -0.00814
O10 0.00027 0.05204 0.00778
O11 -0.02837 0.54509 -0.20856
O12 0.00421 -0.34265 -0.01876
O13 0.15871 0.54088 0.20918
O14 0.00028 0.34063 0.01889
O15 -0.00040 -0.05283 -0.00853
O16 0.00009 0.05252 0.00892
O17 -0.19470 0.54055 0.23539
O18 -0.00125 -0.34086 -0.01873
O19 -0.00869 0.21657 0.01823
O20 0.00386 0.34122 0.01869
O21 -0.00035 -0.05294 -0.00847
O22 0.00041 0.05261 0.00645
O23 -0.06294 0.00262 0.05011
O24 -0.00306 -0.34105 -0.01970
O25 0.19579 -0.54147 -0.23069
O26 0.00371 0.34129 0.01895
O27 -0.00012 -0.05253 -0.00733
O28 0.00033 0.05287 0.00818
O29 0.00945 -0.21650 -0.02076
O30 -0.00454 -0.34068 -0.01856
O31 0.06958 -0.00201 -0.05115
O32 0.00003 0.34118 0.01932
O33 -0.00019 -0.05253 -0.00743
O34 0.00027 0.05242 0.00702
O35 -0.01481 -0.55320 0.22076
O36 0.00083 -0.34152 -0.01939
Ti1 -0.00046 0.21340 0.00681
Ti2 -0.00271 -0.21230 -0.00834
Ti3 0.00250 0.21211 0.00778
Ti4 0.00039 -0.21366 -0.00744
Ti5 0.00332 0.21201 0.00994
Ti6 -0.00316 -0.21198 -0.01055
Ti7 0.00069 0.21241 0.01232
Ti8 0.00218 -0.21276 -0.01138
Ti9 -0.00207 0.21266 0.01282
Ti10 -0.00072 -0.21363 -0.01184
Ti11 -0.00269 0.21414 0.01011
Ti12 0.00305 -0.21229 -0.00966
Xe1 0.00020 0.00702 -0.00170
Xe2 0.00056 -0.00542 -0.00302
Xe3 -0.00051 0.00598 -0.00161
Xe4 0.00016 -0.00026 -0.00149
Xe5 0.00007 0.00013 -0.00243
Xe6 -0.00182 -0.00798 -0.00022
Xe7 -0.00437 0.00651 -0.00071
Xe8 0.00006 -0.00406 -0.00559
Xe9 -0.00012 0.00606 -0.00130
Xe10 -0.00090 -0.00497 0.00855
Xe11 0.00068 0.00150 0.00774
Xe12 -0.00258 -0.00610 -0.00190

strain xz +2%
b1 4×3×2 0.33760504 243.66186504 243.99947008
b2 4×3×2 0.92309885 205.07653279 205.99963164
b3 4×3×2 -0.21730348 224.21738242 224.00007894
stress -0.0988 -0.0146 -0.0588 -0.0080 0.5713 0.0234
O1 0.00431 -0.02863 0.00913
O2 -0.07585 0.00435 -0.00774
O3 0.06598 0.00006 0.00562
O4 -0.06484 -0.00052 -0.00456
O5 0.04439 0.15137 0.06313
O6 0.07616 -0.00310 -0.00367
O7 -0.00165 -0.01975 0.00543
O8 -0.07606 0.00373 0.00420
O9 0.06541 0.00041 0.00500
O10 -0.06644 -0.00013 -0.00556
O11 -0.00019 0.02972 -0.00919
O12 0.07546 -0.00479 0.00472
O13 -0.04863 -0.15149 -0.05890
O14 -0.07667 -0.00142 0.00778
O15 0.06277 -0.00003 0.00516
O16 -0.06334 -0.00019 -0.00518
O17 -0.06717 0.18988 0.08663
O18 0.07687 0.00201 -0.00708
O19 0.00114 0.00910 0.00139
O20 -0.07537 -0.00484 0.00284
O21 0.06156 -0.00080 0.00515
O22 -0.06272 0.00032 -0.00581
O23 -0.72383 0.06881 0.56239
O24 0.07619 0.00399 0.00724
O25 0.07137 -0.19095 -0.08144
O26 -0.07574 -0.00443 -0.00895
O27 0.06224 -0.00034 0.00521
O28 -0.06058 0.00048 -0.00565
O29 -0.00106 -0.01213 -0.00107
O30 0.07490 0.00539 0.00005
O31 0.72363 -0.07350 -0.56369
O32 -0.07698 -0.00056 -0.01135
O33 0.06475 0.00004 0.00533
O34 -0.06455 0.00008 -0.00570
O35 -0.00113 0.01993 -0.00679
O36 0.07708 -0.00007 0.01108
Ti1 0.10232 0.00111 -0.00811
Ti2 -0.10083 0.00470 0.00806
Ti3 0.10161 -0.00335 -0.00755
Ti4 -0.10220 0.00005 0.00731
Ti5 0.10110 -0.00495 -0.01037
Ti6 -0.10096 0.00453 0.01016
Ti7 0.10179 -0.00130 -0.01045
Ti8 -0.10245 -0.00297 0.00974
Ti9 0.10185 0.00226 -0.00964
Ti10 -0.10192 0.00027 0.01246
Ti11 0.10230 0.00318 -0.00839
Ti12 -0.10215 -0.00341 0.00892
Xe1 0.00262 -0.00077 -0.00107
Xe2 -0.00462 -0.00020 0.00205
Xe3 0.00422 0.00060 0.00065
Xe4 -0.00417 0.00008 -0.00053
Xe5 0.00333 0.00015 0.00048
Xe6 -0.00359 0.00081 -0.00179
Xe7 0.00402 0.00359 -0.00283
Xe8 -0.00496 0.00011 0.00004
Xe9 0.00474 0.00010 -0.00292
Xe10 -0.00458 0.00120 -0.00036
Xe11 0.00372 -0.00004 -0.00006
Xe12 -0.00248 0.00221 -0.00090

strain xz -2%
b1 4×3×2 0.33761435 243.66186504 243.99947939
b2 4×3×2 0.92336033 205.07653279 205.99989312
b3 4×3×2 -0.21745024 224.21738242 223.99993218
stress 0.0655 -0.0100 0.0362 0.0094 -0.5684 -0.0228
O1 -0.00418 0.03071 -0.01045
O2 0.07581 -0.00451 0.00734
O3 -0.06631 -0.00042 0.00339
O4 0.06554 -0.00006 -0.00268
O5 -0.04437 -0.15577 -0.06414
O6 -0.07613 0.00393 0.00479
O7 0.00177 0.01656 -0.00392
O8 0.07592 -0.00454 -0.00478
O9 -0.06630 -0.00017 0.00332
O10 0.06715 0.00034 -0.00307
O11 0.00069 -0.03212 0.01041
O12 -0.07546 0.00580 -0.00410
O13 0.04898 0.15542 0.06030
O14 0.07642 -0.00040 -0.00796
O15 -0.06366 -0.00010 0.00399
O16 0.06385 -0.00046 -0.00349
O17 0.06727 -0.18608 -0.08607
O18 -0.07671 -0.00071 0.00727
O19 -0.00102 -0.00486 -0.00056
O20 0.07528 0.00449 -0.00354
O21 -0.06260 0.00007 0.00365
O22 0.06359 0.00002 -0.00350
O23 0.66617 -0.06215 -0.52320
O24 -0.07619 -0.00315 -0.00690
O25 -0.07136 0.18773 0.08032
O26 0.07581 0.00393 0.00839
O27 -0.06261 0.00017 0.00285
O28 0.06133 -0.00001 -0.00350
O29 0.00099 0.00809 0.00065
O30 -0.07472 -0.00543 0.00058
O31 -0.66606 0.06698 0.52441
O32 0.07717 -0.00100 0.01112
O33 -0.06526 -0.00005 0.00298
O34 0.06544 0.00003 -0.00316
O35 0.00124 -0.01625 0.00510
O36 -0.07712 0.00215 -0.01098
Ti1 -0.10172 -0.00064 -0.00612
Ti2 0.10158 -0.00369 0.00343
Ti3 -0.10118 0.00255 -0.00483
Ti4 0.10217 0.00062 0.00651
Ti5 -0.10042 0.00289 -0.00340
Ti6 0.10110 -0.00378 0.00304
Ti7 -0.10171 -0.00019 -0.00199
Ti8 0.10121 0.00442 0.00235
Ti9 -0.10184 -0.00331 -0.00134
Ti10 0.10151 -0.00025 0.00103
Ti11 -0.10233 -0.00366 -0.00485
Ti12 0.10170 0.00514 0.00433
Xe1 -0.00180 0.00094 0.00031
Xe2 0.00411 0.00008 -0.00154
Xe3 -0.00474 -0.00064 -0.00135
Xe4 0.00374 -0.00016 0.00131
Xe5 -0.00407 -0.00033 -0.00124
Xe6 0.00381 -0.00141 0.00265
Xe7 -0.00307 -0.00386 0.00197
Xe8 0.00435 -0.00048 0.00092
Xe9 -0.00517 -0.00056 0.00203
Xe10 0.00420 -0.00058 0.00102
Xe11 -0.00434 0.00063 -0.00069
Xe12 0.00262 -0.00189 0.00160

strain xy +2%
b1 4×3×2 0.33766396 243.66186504 243.99952900
b2 4×3×2 0.92329290 205.07653279 205.99982569
b3 4×3×2 -0.21741756 224.21738242 223.99996486
stress -0.0153 -0.0150 -0.0212 -0.0028 0.0227 0.6357
O1 -0.00298 0.07781 -0.02757
O2 0.00095 -0.00375 0.00355
O3 -0.00113 0.00003 -0.00056
O4 -0.00009 -0.00094 0.00193
O5 0.11541 0.38137 0.15041
O6 -0.00067 0.00022 -0.00253
O7 -0.00005 0.04734 -0.01593
O8 0.00112 0.00021 0.00338
O9 -0.00028 0.00054 -0.00098
O10 0.00113 0.00001 0.00093
O11 0.00387 -0.07657 0.02861
O12 -0.00119 0.00322 -0.00422
O13 -0.11523 -0.37986 -0.15014
O14 0.00102 0.00115 -0.00008
O15 0.00010 0.00087 -0.00201
O16 -0.00043 -0.00099 0.00261
O17 -0.15669 0.44583 0.19266
O18 -0.00139 -0.00087 0.00097
O19 0.00390 0.06555 0.00678
O20 0.00093 0.00020 -0.00360
O21 -0.00083 0.00006 -0.00364
O22 0.00258 0.00012 0.00288
O23 -0.08365 0.00336 0.06276
O24 -0.00052 0.00357 0.00262
O25 0.15628 -0.44309 -0.19365
O26 0.00102 -0.00408 -0.00302
O27 -0.00207 0.00014 -0.00384
O28 0.00094 -0.00028 0.00340
O29 -0.00246 -0.06562 -0.01041
O30 -0.00098 0.00068 0.00413
O31 0.08352 -0.00081 -0.06903
O32 0.00096 -0.00595 0.00050
O33 -0.00234 -0.00026 -0.00220
O34 0.00263 0.00006 0.00187
O35 -0.00162 -0.04459 0.01599
O36 -0.00126 0.00574 -0.00108
Ti1 -0.00038 0.00104 -0.00540
Ti2 0.00110 0.00034 0.00652
Ti3 -0.00044 0.00016 -0.00660
Ti4 0.00066 -0.00104 0.00537
Ti5 -0.00125 -0.00231 -0.00773
Ti6 0.00171 0.00182 0.00730
Ti7 -0.00200 -0.00316 -0.00540
Ti8 0.00133 0.00240 0.00287
Ti9 -0.00211 -0.00250 -0.00284
Ti10 0.00187 0.00278 0.00557
Ti11 -0.00141 -0.00042 -0.00369
Ti12 0.00124 0.00104 0.00313
Xe1 -0.00323 0.00282 -0.00032
Xe2 -0.00097 -0.00260 -0.00036
Xe3 -0.00186 -0.00282 0.00086
Xe4 -0.00079 -0.00143 0.00039
Xe5 -0.00171 -0.00252 -0.00013
Xe6 0.00217 0.00248 0.00151
Xe7 0.00322 0.00160 0.00417
Xe8 0.00003 -0.00227 -0.00001
Xe9 0.00102 -0.00164 0.00060
Xe10 0.00230 -0.00229 0.00106
Xe11 0.00237 -0.00193 -0.00049
Xe12 -0.00328 -0.00004 0.00214

strain xy -2%
b1 4×3×2 0.33753079 243.66186504 243.99939583
b2 4×3×2 0.92316487 205.07653279 205.99969766
b3 4×3×2 -0.21733623 224.21738242 224.00004619
stress 0.0106 0.0212 -0.0041 0.0042 -0.0235 -0.6360
O1 0.00430 -0.08121 0.02875
O2 -0.00103 0.00337 -0.00294
O3 0.00091 -0.00022 -0.00351
O4 0.00068 0.00017 0.00397
O5 -0.11221 -0.39533 -0.15652
O6 0.00047 0.00085 0.00265
O7 0.00052 -0.04473 0.01472
O8 -0.00102 -0.00116 -0.00297
O9 -0.00051 -0.00010 -0.00382
O10 -0.00054 0.00001 0.00349
O11 -0.00509 0.07988 -0.02997
O12 0.00117 -0.00203 0.00382
O13 0.11211 0.39364 0.15661
O14 -0.00093 -0.00320 0.00088
O15 -0.00090 -0.00080 -0.00211
O16 0.00083 0.00013 0.00199
O17 0.15792 -0.42814 -0.18398
O18 0.00124 0.00236 -0.00173
O19 -0.00206 -0.06911 -0.00687
O20 -0.00083 -0.00081 0.00391
O21 -0.00009 -0.00059 -0.00088
O22 -0.00184 0.00006 0.00108
O23 0.08622 -0.00523 -0.06528
O24 0.00061 -0.00253 -0.00323
O25 -0.15793 0.42579 0.18435
O26 -0.00104 0.00349 0.00343
O27 0.00181 -0.00013 -0.00141
O28 -0.00030 0.00056 0.00084
O29 0.00084 0.06973 0.01089
O30 0.00102 -0.00052 -0.00452
O31 -0.08643 0.00277 0.07149
O32 -0.00096 0.00421 0.00021
O33 0.00196 0.00043 -0.00267
O34 -0.00187 -0.00012 0.00244
O35 0.00073 0.04222 -0.01482
O36 0.00138 -0.00354 0.00023
Ti1 0.00074 -0.00025 -0.00582
Ti2 -0.00010 0.00032 0.00192
Ti3 0.00064 -0.00059 -0.00275
Ti4 -0.00047 0.00137 0.00544
Ti5 0.00170 0.00060 -0.00299
Ti6 -0.00133 -0.00142 0.00286
Ti7 0.00187 0.00200 -0.00398
Ti8 -0.00235 -0.00130 0.00625
Ti9 0.00190 0.00183 -0.00514
Ti10 -0.00203 -0.00312 0.00486
Ti11 0.00117 0.00027 -0.00658
Ti12 -0.00144 0.00036 0.00715
Xe1 0.00340 -0.00275 0.00060
Xe2 0.00129 0.00270 0.00016
Xe3 0.00206 0.00277 -0.00075
Xe4 0.00084 0.00139 -0.00016
Xe5 0.00181 0.00267 -0.00005
Xe6 -0.00242 -0.00315 -0.00198
Xe7 -0.00352 -0.00193 -0.00385
Xe8 -0.00010 0.00245 -0.00001
Xe9 -0.00124 0.00152 -0.00037
Xe10 -0.00226 0.00216 -0.00131
Xe11 -0.00244 0.00174 0.00034
Xe12 0.00328 0.00026 -0.00234
```

A change of one cycle is a polarisation of one electron's charge times that vector over the volume. For the strain yy the phases change by 0.00015, 0.00017, 0.00000 over 2%. Multiplying by the unstrained vectors, dividing by 1364.99 Å³ and by the strain, and taking 1 e/Å² as 16.022 C/m² gives 0.001, 0.001, 0.000 C/m² along x, y and z. Here and below a 3×6 matrix has the polarisation along x, y and z as rows and the strains xx, yy, zz, yz, xz and xy as columns. With the atoms held, and averaged over the symmetry, the piezoelectric tensor e in C/m² is:

```
-0.001   0.001   0.001  -0.001   0.000   0.000
 0.000   0.001   0.000   0.000  -0.001   0.000
 0.000   0.000   0.000   0.000   0.001   0.000
```

The mode at 3 cm⁻¹ (A) can't be told from zero, as the noise in the force constants is worth up to 5 cm⁻¹ there.

The atoms' shifts under a strain go as the inverse of the force constants, so with such a mode they aren't defined, and the relaxed tensor isn't given.

The log of the vibrations tells of the spins.

## Polarisation

The point group 1 is polar. A polarisation has a meaning only against a non-polar reference, and the nearest centrosymmetric arrangement that was found in this cell needs an atom to move by 0.96 Å, so none is given.

## Second harmonics

The second-harmonic coefficients weren't calculated, since third-order perturbation theory was used only without spin.

The error bars are numerical, and rounded up. They leave out the functional's own error, which is usually the larger, and all effects of temperature.

```
Our DFT code, r²SCAN+rVV10 with spin, the stress and forces of a strained cell: 60 atoms (P1 at rest), 4×3×2 k-points, 500 eV, 51 s (median of 12 runs) on one NVIDIA GB200 GPU
```

## Limits

All values are at 0 K, for a single domain.
